# A search for the full decomposition for S11: Lu3B8Sb5O24

Its self-consistent runs, the preliminary ones and those for corrections included. Energies and band edges depend on the cutoff and k-points, and different programs and functionals share no zero
| Program | Functional | Cutoff (eV) | Cell | Å³/atom | k-points | Energy (eV) | Pressure (GPa) | Largest force (eV/Å) |
| --- | --- | --- | --- | --- | --- | --- | --- | --- |
| VASP | r2scan+rvv10 (spin) | 500 | Sb8O12 | 16.799 | 8 | −300.57746 |  | 0.0768 |
| VASP | r2scan+rvv10 | 600 | Sb8O12 | 16.336 | 6 | −300.61835 | 0.066 | 0.0153 |
| VASP | r2scan+rvv10 | 600 | Sb8O12 | 16.336 | 18 | −300.62714 | 0.058 | 0.0168 |
| VASP | r2scan+rvv10 (spin) | 500 | Lu12B20O48 | 9.002 | 4 | −1126.08541 |  | 0.2871 |
| VASP | r2scan+rvv10 | 600 | Lu12B20O48 | 9.015 | 3 | −1126.11354 | 0.077 | 0.0192 |
| VASP | r2scan+rvv10 | 600 | Lu12B20O48 | 9.015 | 14 | −1126.11597 | 0.380 | 0.0177 |
| VASP | r2scan+rvv10 (spin) | 500 | B3Sb1O6 | 11.191 | 17 | −104.93920 |  | 0.0986 |
| VASP | r2scan+rvv10 | 600 | B3Sb1O6 | 10.706 | 12 | −104.98718 | −0.053 | 0.0099 |
| VASP | r2scan+rvv10 | 600 | B3Sb1O6 | 10.706 | 57 | −104.98760 | −0.067 | 0.0105 |
| VASP | r2scan+rvv10 (spin) | 500 | Sb8O12 | 18.829 | 3 | −300.31503 |  | 0.0117 |
| VASP | r2scan+rvv10 | 600 | Sb8O12 | 17.200 | 3 | −300.48100 | −0.006 | 0.0084 |
| VASP | r2scan+rvv10 | 600 | Sb8O12 | 17.200 | 8 | −300.53118 | −0.085 | 0.0261 |
| VASP | r2scan+rvv10 (spin) | 500 | Lu4B16 | 9.730 | 8 | −278.42797 |  | 0.4444 |
| VASP | r2scan+rvv10 | 600 | Lu4B16 | 9.727 | 12 | −278.53043 | 0.019 | 0.0147 |
| VASP | r2scan+rvv10 | 600 | Lu4B16 | 9.727 | 36 | −278.61123 | 0.038 | 0.1027 |
